# Vibrations at the zone centre, in DFT: Mn2Si3S9O, polymorph F2

The nominal charges in Mn2Si3S9O are Mn +4, Si +4, S -2 and O -2.

Settings, polymorph F2 of Mn2Si3S9O
Our DFT code, 500 eV, 0 K, no spin–orbit coupling; structure and forces: r²SCAN+rVV10 with a Hubbard U of 3.3 eV on Mn
U of 3.3 eV on Mn: the same as in the magnetic calculations, where it is calculated by linear response
state that was run: F2-1
collinear spins, 0.0 μB in the cell: opposed moments (2 Mn up, 2 Mn down), reached from a parallel start; the lowest order of the magnetic calculations needs a larger cell
error bars cover: k-mesh, cutoff, step and force noise; never the functional's error or temperature
not calculated: wave vectors other than Γ, anharmonicity

Optical modes at Γ, polymorph F2 of Mn2Si3S9O: P1, 30 atoms, 22.86 Å³/atom
modes: 87; imaginary: 0; noise floor of the force constants, for the lowest mode: 5 cm⁻¹
total energy at rest: -1229.8167 eV/atom, comparable only within one build of our DFT code and one U
Raman active: 87A; infrared active: 87A; silent: none
mode  cm⁻¹          symmetry  kinetic energy; motion
1     44.9          A         S 65%, Mn 21%
2     51.1          A         S 68%, Mn 18%
14    97.5 ± 0.1    A         S 68%, Mn 26%
86    1058.1        A         O 79%, Si 21%; stretches Si–O out of phase
87    1110.0 ± 3.8  A         O 81%, Si 19%; stretches Si–O out of phase

The learned potential's modes at Γ less DFT's, paired in order, polymorph F2 of Mn2Si3S9O
mean: +5.9 cm⁻¹; root mean square: 8.4; largest in size: 31.3
the potential's lowest: 45 cm⁻¹; its highest: 1123

Wall time and hardware
Our DFT code, r²SCAN+rVV10+U with spin, the search for a lower electronic state: 30 atoms (P1 at rest), 3×2×2 k-points, 500 eV, 21 s on one NVIDIA H100 GPU
Our DFT code, r²SCAN+rVV10+U with spin, a relaxation of the cell and the atoms: 30 atoms (P1 at rest), 4×3×2 k-points, 500 eV, 13 s on one NVIDIA H100 GPU
Our DFT code, r²SCAN+rVV10+U with spin, the forces and stress at rest: 30 atoms (P1 at rest), 4×3×2 k-points, 500 eV, 4 s on one NVIDIA H100 GPU
Our DFT code, r²SCAN+rVV10+U with spin, the forces of a displaced cell: 30 atoms (P1 at rest), 4×3×2 k-points, 500 eV, 4 s (median of 180 runs) on one NVIDIA H100 GPU
Our DFT code, r²SCAN+rVV10+U with spin, the forces of a frozen mode: 30 atoms (P1 at rest), 4×3×2 k-points, 500 eV, 4 s (median of 4 runs) on one NVIDIA H100 GPU
Our DFT code, r²SCAN+rVV10+U with spin, the forces of a frozen mode: 30 atoms (P1 at rest), 5×4×3 k-points, 500 eV, 6 s (median of 4 runs) on one NVIDIA H100 GPU
Our DFT code, r²SCAN+rVV10+U with spin, the forces of a frozen mode: 30 atoms (P1 at rest), 4×3×2 k-points, 650 eV, 5 s (median of 4 runs) on one NVIDIA H100 GPU
